# The linear electro-optic effect: SbWS4F, polymorph S2

The nominal charges in SbWS4F are Sb +3, W +6, S -2 and F -1.

The modes are from r²SCAN+rVV10, and the response to a field from r²SCAN, in our DFT code.

A field changes the inverse of ε∞ by r times the field, which is the linear electro-optic effect. In a field too fast for the crystal to change its shape, r has two parts. The electrons' is −4d/n⁴ along a principal axis, from the second-harmonic tensor d that was calculated with the piezoelectricity. In pm/V, with the light's pairs xx, yy, zz, yz, xz and xy as rows and the field along x, y and z as columns, it is:

```
 0.437  -0.047  -0.024
-0.379  -0.073  -0.024
 0.051  -0.056  -0.064
 0.001  -0.040  -0.028
-0.054   0.002   0.023
-0.007  -0.354  -0.002
```

The ions' part comes from modes that both carry a dipole p and have a Raman tensor R. A field E moves the mode by p·E/ω², which changes ε∞ by 4πR/V times that. The dipoles and tensors are those calculated for the infrared and Raman spectra. Each mode gives the following to r₁₁, the largest entry of the whole, and to its own largest entry, in pm/V:

| cm⁻¹ | Symmetry | Size of p (e/√amu) | Size of R (Å²/√amu) | To r₁₁ | Its largest |
| --- | --- | --- | --- | --- | --- |
| 12.1 | A | 0.0082 | 0.084 | 0.0001 | 0.0783 |
| 17.6 | A | 0.0164 | 0.044 | 0.0017 | 0.0130 |
| 22.4 | A | 0.0036 | 0.258 | -0.0015 | 0.0161 |
| 25.6 | A | 0.0019 | 0.503 | -0.0038 | 0.0042 |
| 34.5 | A | 0.0158 | 0.090 | -0.0006 | 0.0057 |
| 37.7 | A | 0.0856 | 0.063 | -0.0020 | 0.0259 |
| 40.8 | A | 0.0037 | 2.707 | -0.0068 | 0.0229 |
| 43.8 | A | 0.0679 | 0.316 | -0.0168 | 0.0445 |
| 46.9 | A | 0.0089 | 1.984 | -0.0057 | 0.0348 |
| 48.2 | A | 0.1726 | 0.080 | 0.0010 | 0.0839 |
| 49.8 | A | 0.1276 | 0.098 | 0.0039 | 0.0395 |
| 53.4 | A | 0.0048 | 0.898 | 0.0052 | 0.0058 |
| 57.3 | A | 0.0119 | 2.415 | -0.0004 | 0.1313 |
| 61.4 | A | 0.0235 | 1.948 | 0.0129 | 0.0503 |
| 63.1 | A | 0.1331 | 0.558 | -0.0219 | 0.1072 |
| 64.7 | A | 0.0013 | 3.306 | -0.0040 | 0.0043 |
| 67.6 | A | 0.1444 | 0.210 | 0.0164 | 0.0764 |
| 73.2 | A | 0.1075 | 0.099 | -0.0003 | 0.0218 |
| 77.7 | A | 0.0077 | 1.885 | -0.0025 | 0.0055 |
| 81.6 | A | 0.1936 | 0.924 | 0.0095 | 0.1889 |
| 82.1 | A | 0.0706 | 2.529 | -0.0072 | 0.2309 |
| 85.2 | A | 0.0045 | 4.558 | -0.0074 | 0.0084 |
| 89.8 | A | 0.2033 | 0.154 | 0.0078 | 0.0163 |
| 93.7 | A | 0.0067 | 2.064 | -0.0053 | 0.0068 |
| 94.5 | A | 0.2448 | 0.051 | -0.0007 | 0.0106 |
| 96.5 | A | 0.1420 | 0.241 | 0.0014 | 0.0407 |
| 96.7 | A | 0.0267 | 0.686 | 0.0004 | 0.0197 |
| 100.0 | A | 0.0287 | 1.173 | 0.0103 | 0.0103 |
| 102.7 | A | 0.2088 | 0.299 | 0.0224 | 0.0286 |
| 103.9 | A | 0.0177 | 4.322 | -0.0255 | 0.0255 |
| 106.4 | A | 0.1826 | 0.102 | 0.0025 | 0.0204 |
| 119.3 | A | 0.0453 | 0.183 | 0.0001 | 0.0032 |
| 119.6 | A | 0.0149 | 0.903 | -0.0027 | 0.0030 |
| 123.0 | A | 0.0151 | 8.803 | 0.0109 | 0.0275 |
| 125.4 | A | 0.2740 | 0.097 | -0.0003 | 0.0053 |
| 128.4 | A | 0.2972 | 0.605 | -0.0151 | 0.0596 |
| 131.0 | A | 0.0210 | 4.047 | 0.0040 | 0.0336 |
| 132.8 | A | 0.0064 | 2.569 | -0.0004 | 0.0032 |
| 134.3 | A | 0.0104 | 3.760 | -0.0049 | 0.0134 |
| 139.3 | A | 0.1919 | 0.311 | -0.0046 | 0.0069 |
| 141.0 | A | 0.0251 | 2.118 | 0.0030 | 0.0158 |
| 144.3 | A | 0.0060 | 1.112 | -0.0006 | 0.0012 |
| 144.9 | A | 0.0127 | 0.119 | 0.0000 | 0.0007 |
| 146.4 | A | 0.0267 | 0.477 | 0.0008 | 0.0030 |
| 153.7 | A | 0.0116 | 0.404 | 0.0000 | 0.0033 |
| 153.9 | A | 0.0247 | 0.161 | 0.0000 | 0.0009 |
| 154.3 | A | 0.0132 | 0.754 | 0.0001 | 0.0060 |
| 154.7 | A | 0.0375 | 0.437 | -0.0001 | 0.0071 |
| 156.6 | A | 0.2154 | 0.112 | 0.0000 | 0.0028 |
| 158.6 | A | 0.0078 | 3.386 | -0.0004 | 0.0044 |
| 176.2 | A | 0.0279 | 0.321 | -0.0010 | 0.0031 |
| 184.5 | A | 0.2397 | 0.464 | 0.0120 | 0.0120 |
| 187.4 | A | 0.0078 | 0.616 | 0.0001 | 0.0005 |
| 187.6 | A | 0.0086 | 0.465 | -0.0004 | 0.0004 |
| 191.1 | A | 0.0164 | 8.843 | 0.0162 | 0.0162 |
| 195.6 | A | 0.5986 | 0.566 | -0.0397 | 0.0397 |
| 214.3 | A | 0.0259 | 14.920 | 0.0365 | 0.0365 |
| 216.0 | A | 0.3227 | 0.243 | 0.0063 | 0.0069 |
| 221.9 | A | 0.0096 | 10.065 | 0.0044 | 0.0077 |
| 226.9 | A | 0.3738 | 0.197 | -0.0004 | 0.0059 |
| 230.2 | A | 0.0448 | 7.771 | -0.0299 | 0.0299 |
| 230.6 | A | 1.2578 | 14.198 | 1.5276 | 1.5276 |
| 230.8 | A | 0.5102 | 35.412 | -1.5427 | 1.5427 |
| 268.2 | A | 0.6561 | 0.158 | 0.0012 | 0.0072 |
| 272.9 | A | 0.0421 | 2.810 | -0.0009 | 0.0116 |
| 283.1 | A | 0.7264 | 0.403 | -0.0023 | 0.0471 |
| 289.3 | A | 0.0327 | 5.013 | -0.0009 | 0.0172 |
| 295.8 | A | 0.0084 | 0.528 | 0.0000 | 0.0003 |
| 297.7 | A | 0.0161 | 1.608 | -0.0004 | 0.0023 |
| 298.8 | A | 0.2601 | 1.465 | -0.0002 | 0.0395 |
| 299.4 | A | 0.0681 | 7.509 | 0.0048 | 0.0572 |
| 303.1 | A | 0.2533 | 0.807 | 0.0055 | 0.0158 |
| 304.4 | A | 0.0114 | 17.309 | -0.0052 | 0.0120 |
| 310.9 | A | 0.2218 | 6.719 | 0.0057 | 0.2308 |
| 312.2 | A | 0.4938 | 2.990 | -0.0083 | 0.2256 |
| 318.5 | A | 0.0036 | 0.628 | 0.0000 | 0.0003 |
| 318.8 | A | 0.0589 | 0.384 | 0.0002 | 0.0024 |
| 325.5 | A | 0.0211 | 0.077 | 0.0000 | 0.0001 |
| 335.7 | A | 0.0041 | 1.319 | 0.0000 | 0.0001 |
| 337.3 | A | 0.0200 | 0.661 | 0.0004 | 0.0004 |
| 344.8 | A | 0.0074 | 1.028 | 0.0000 | 0.0007 |
| 347.1 | A | 0.0159 | 1.131 | 0.0000 | 0.0015 |
| 349.2 | A | 0.0035 | 0.347 | 0.0000 | 0.0001 |
| 349.6 | A | 0.0205 | 0.982 | 0.0002 | 0.0006 |
| 349.8 | A | 0.0135 | 0.974 | 0.0000 | 0.0003 |
| 351.0 | A | 0.0130 | 0.795 | 0.0000 | 0.0003 |
| 355.3 | A | 0.1174 | 9.932 | 0.0305 | 0.0321 |
| 356.8 | A | 0.0623 | 3.342 | 0.0008 | 0.0040 |
| 357.2 | A | 0.0382 | 2.268 | -0.0001 | 0.0025 |
| 358.3 | A | 0.1318 | 8.595 | 0.0036 | 0.0278 |
| 358.9 | A | 0.0304 | 2.083 | -0.0002 | 0.0059 |
| 359.2 | A | 0.3426 | 4.849 | -0.0008 | 0.0345 |
| 359.4 | A | 0.3429 | 3.183 | 0.0006 | 0.0201 |
| 360.9 | A | 0.0194 | 0.809 | 0.0000 | 0.0013 |
| 361.5 | A | 0.0429 | 6.978 | 0.0025 | 0.0214 |
| 361.7 | A | 0.0075 | 0.801 | 0.0000 | 0.0007 |
| 364.5 | A | 0.0028 | 0.687 | 0.0000 | 0.0000 |
| 365.6 | A | 0.0109 | 0.588 | 0.0000 | 0.0002 |
| 367.3 | A | 0.0206 | 0.695 | 0.0001 | 0.0004 |
| 368.2 | A | 0.0301 | 1.111 | 0.0001 | 0.0008 |
| 374.7 | A | 0.0205 | 0.947 | 0.0003 | 0.0007 |
| 375.6 | A | 0.0337 | 0.380 | 0.0000 | 0.0009 |
| 386.3 | A | 0.0170 | 0.519 | 0.0000 | 0.0002 |
| 387.0 | A | 0.0069 | 0.935 | 0.0000 | 0.0002 |
| 394.6 | A | 0.0209 | 0.393 | 0.0001 | 0.0002 |
| 397.1 | A | 0.0037 | 1.751 | 0.0000 | 0.0003 |
| 406.2 | A | 0.0079 | 5.778 | 0.0002 | 0.0010 |
| 408.0 | A | 0.0095 | 5.187 | 0.0000 | 0.0011 |
| 409.6 | A | 0.0335 | 0.631 | -0.0004 | 0.0008 |
| 412.0 | A | 0.0044 | 1.569 | -0.0002 | 0.0002 |
| 414.5 | A | 0.0549 | 0.227 | 0.0000 | 0.0011 |
| 423.4 | A | 0.0076 | 11.221 | -0.0009 | 0.0076 |
| 440.9 | A | 0.1301 | 0.170 | 0.0000 | 0.0006 |
| 469.0 | A | 0.9438 | 0.177 | -0.0001 | 0.0046 |
| 477.1 | A | 0.1670 | 4.036 | 0.0002 | 0.0214 |
| 479.0 | A | 0.1663 | 4.019 | -0.0002 | 0.0190 |
| 486.2 | A | 0.0237 | 5.577 | -0.0005 | 0.0032 |
| 491.9 | A | 0.0762 | 1.577 | 0.0001 | 0.0026 |
| 493.2 | A | 0.0853 | 1.936 | -0.0001 | 0.0036 |
| 516.3 | A | 0.0435 | 6.613 | -0.0003 | 0.0115 |
| 518.1 | A | 1.0124 | 0.431 | 0.0003 | 0.0144 |
| 553.4 | A | 0.0184 | 4.697 | -0.0001 | 0.0032 |
| 577.4 | A | 0.9350 | 0.193 | 0.0000 | 0.0050 |

Together with the electrons' part, the tensor at zero strain is:

```
 0.434  -0.023  -0.017
-0.415  -0.091  -0.020
 0.054  -0.075  -0.048
 0.001  -0.043  -0.029
-0.066  -0.010   0.035
-0.007  -0.401   0.001
```

So r₁₁ is 0.437 from the electrons plus -0.003 from the ions, or 0.434 pm/V. The bound on d gives an error of 0.151, an error of 10.8 Å² in each atom's Raman slopes 0.645, the tests of the frequencies 0.000 and the error of ε∞ 0.012, which is 0.663 in quadrature. A slow field also strains the crystal, which adds a part that isn't included. The light's frequency is taken as zero.

The error bars are numerical, and rounded up. They leave out the functional's own error, which is usually the larger, and all effects of temperature.
